# Inelastic neutron scattering: Yb2Os3S8O24, polymorph S8

The nominal charges in Yb2Os3S8O24 are Yb +2, Os +4, S +4 and O -2.

Inelastic neutron scattering of polymorph S8: peaks of a powder's coherent one-phonon spectrum at 20 K, from the learned potential's phonons, averaged over Q from 2 to 10 1/Å
A peak is a bin, 1.30 meV wide, that stands over three combined standard errors above the dip between it and any higher one. The search starts after the first bin that lies wholly above 0.1 THz, and at most the ten highest are listed.
| Energy (meV) | THz | S (fm² per meV and atom) | Standard error of S over ten batches of directions |
| --- | --- | --- | --- |
| 4.5 | 1.10 | 0.1269 | ±0.0024 |
| 11.0 | 2.67 | 0.1164 | ±0.0012 |
| 14.9 | 3.61 | 0.0892 | ±0.0017 |
| 17.5 | 4.24 | 0.0924 | ±0.0017 |
| 21.4 | 5.18 | 0.0930 | ±0.0009 |
| 25.3 | 6.12 | 0.0775 | ±0.0014 |
| 29.2 | 7.06 | 0.0391 | ±0.0004 |
| 33.1 | 8.00 | 0.0501 | ±0.0011 |
| 37.0 | 8.94 | 0.0523 | ±0.0006 |
| 57.8 | 13.97 | 0.0331 | ±0.0007 |

Limits and warnings
The bars cover the sampling alone. Incoherent scattering, absorption, scattering by several phonons and the modes' widths are left out, as is which Q and E an instrument can reach.
No separate long-range electric term is added to the phonons, so the splitting of longitudinal from transverse optical modes is missing at Γ and rough near it.
The potential has no spins, and magnetic scattering is left out.

Wall time and hardware
The phonons, the pair distributions and the neutron spectra together, in the learned potential, for S8 (37 atoms in the cell): 65 s on one H100 and 20 CPU cores, both shared with up to five other calculations.
